# Thermal expansion and heat capacity: Hg2Ge3Ru3Pb4F44, polymorph S122

The nominal charges in Hg2Ge3Ru3Pb4F44 are Hg +2, Ge +4, Ru +4, Pb +4 and F -1.

Thermal expansion and heat capacity of polymorph S122, from harmonic phonons in the learned potential
| At 300 K | Value | Error bar | The bar covers |
| --- | --- | --- | --- |
| Volume expansion, first order (10⁻⁶/K) | 62.5 | ±4.2 | supercell, mesh and strain; the two theories |
| Volume expansion, quasi-harmonic over volume (10⁻⁶/K) | 62.0 | ±0.8 | the two theories; the fit's range |
| Grüneisen parameter, αBV/Cv | 0.47 | ±0.03 | supercell, mesh and strain; the two theories |
| Cp (J/(K mol of atoms)) | 20.62 | ±0.03 | supercell, mesh and strain; the expansion's bar |
| Vibrational entropy (J/(K mol of atoms)) | 27.39 | ±0.08 | supercell, mesh and strain |
| Static bulk modulus (GPa) | 16.9 | ±0.1 | supercell, mesh and strain |
| Bulk modulus, quasi-harmonic over volume (GPa) | 15.9 | ±0.3 | the fit's range |
| Cp (J/(g K)) | 0.446 | ±0.001 | supercell, mesh and strain; the expansion's bar |
| Debye temperature of the hot limit, from the mean square frequency (K) | 670 | not calculated | nothing |

Linear expansion of S122 at 300 K, to first order (10⁻⁶/K)
| Run | Along a | Along b | Along c | Least principal value | Middle | Greatest |
| --- | --- | --- | --- | --- | --- | --- |
| Main | 35.2 | 29.0 | 5.5 | −4.8 | 27.7 | 39.5 |
| Repeated with other settings | 37.8 | 26.6 | 9.1 | 0.9 | 23.9 | 41.9 |

Against temperature
| T (K) | Volume expansion, first order (10⁻⁶/K) | Volume expansion, quasi-harmonic over volume (10⁻⁶/K) | Cp, first order (J/(g K)) | Bulk modulus, quasi-harmonic over volume (GPa) |
| --- | --- | --- | --- | --- |
| 100 | 42.5 | 43.4 | 0.241 | 16.4 |
| 200 | 57.0 | 57.5 | 0.377 | 16.1 |
| 300 | 62.5 | 62.0 | 0.446 | 15.9 |
| 400 | 65.0 | 63.1 | 0.484 | 15.7 |
| 600 | 67.1 | 61.2 | 0.519 | 15.6 |

Sources of the error bar on the first-order volume expansion of S122, added in quadrature
| Source | Arithmetic | Change (10⁻⁶/K) |
| --- | --- | --- |
| supercell, mesh and strain | 66.66 − 62.47 | 4.19 |
| the two theories | 62.01 − 62.47 | −0.46 |

Limits and warnings
No bar covers anharmonicity beyond the quasi-harmonic level or the functional's error.
With the force constants interpolated between the supercell's own wave vectors, S122 has imaginary modes down to 0.27i THz, which are left out of any sum that meets them. At q = (−1/11, −2/11, −1/11) in the conventional cell's reciprocal axes, interpolation gives 0.27i THz, and a supercell that holds that wave vector gives 0.33 THz. So that mode is an artefact of the interpolation.
The potential has no spins, so magnetic order, its heat capacity and its coupling to the lattice are left out.
In S122 54% of the rms force at 600 K isn't harmonic, so its values at that temperature and above are rough.
For F in S122 41% of the rms force isn't harmonic at 300 K, so that element's motion is rough from there.
No separate long-range electric term is added to the phonons, so the splitting of longitudinal from transverse optical modes is missing at Γ and rough near it.
Values above room temperature assume that the phase survives.

Wall time and hardware
The relaxation and the phonons at rest, under strain and at each volume, with their tests, in the learned potential, for S122 (56 atoms in the cell): 96 s on one H100 and 20 CPU cores, both shared with up to five other calculations.
